# A search for the whole electrode reaction for S1: HgXe2F6

Its self-consistent runs, the preliminary ones and those for corrections included. Energies and band edges depend on the cutoff and k-points, and different programs and functionals share no zero
| Program | Functional | Cutoff (eV) | Cell | Å³/atom | k-points | Energy (eV) | Pressure (GPa) | Largest force (eV/Å) |
| --- | --- | --- | --- | --- | --- | --- | --- | --- |
| VASP | r2scan+rvv10 (spin) | 500 | Hg4F8 | 13.007 | 12 | −237.03781 |  | 0.0681 |
| VASP | r2scan+rvv10 | 600 | Hg4F8 | 12.721 | 10 | −237.05006 | 0.103 | 0.0064 |
| VASP | r2scan+rvv10 | 600 | Hg4F8 | 12.721 | 36 | −237.05403 | 0.088 | 0.0061 |
| VASP | r2scan+rvv10 (spin) | 500 | Xe1F2 | 21.201 | 12 | −30.94850 |  | 0.0185 |
| VASP | r2scan+rvv10 | 600 | Xe1F2 | 20.193 | 12 | −30.93841 | 0.003 | 0.0066 |
| VASP | r2scan+rvv10 | 600 | Xe1F2 | 20.193 | 40 | −30.93854 | −0.004 | 0.0087 |
| VASP | r2scan+rvv10 (spin) | 500 | Hg1F2 | 14.206 | 10 | −59.24283 |  | 0.0000 |
| VASP | r2scan+rvv10 | 600 | Hg1F2 | 14.057 | 8 | −59.24076 | 0.031 | 0.0000 |
| VASP | r2scan+rvv10 | 600 | Hg1F2 | 14.057 | 29 | −59.24257 | −0.012 | 0.0000 |
| VASP | r2scan+rvv10 (spin) | 500 | Li1F1 | 8.176 | 20 | −13.27824 |  | 0.0000 |
| VASP | r2scan+rvv10 | 600 | Li1F1 | 7.865 | 16 | −13.28396 | 0.098 | 0.0000 |
| VASP | r2scan+rvv10 | 600 | Li1F1 | 7.865 | 56 | −13.28395 | −0.220 | 0.0000 |
| VASP | r2scan+rvv10 (spin) | 500 | Li3Hg1 | 17.050 | 12 | −61.99606 |  | 0.0000 |
| VASP | r2scan+rvv10 | 600 | Li3Hg1 | 17.019 | 18 | −61.98620 | 0.031 | 0.0000 |
| VASP | r2scan+rvv10 | 600 | Li3Hg1 | 17.032 | 18 | −61.98630 | 0.006 | 0.0000 |
| VASP | r2scan+rvv10 | 600 | Li3Hg1 | 17.032 | 163 | −61.97767 | −0.163 | 0.0000 |
